# The study of self-trapping for F1-1: Al5Bi2Cl21

Its other runs
| Program | Run | Functional | Cutoff or basis | Atoms | k-mesh | Energy (eV) | Levels round the gap (eV) |
| --- | --- | --- | --- | --- | --- | --- | --- |
| VASP | supercell | pbesol | 300 eV | 56 | one point | −218.49695 | 0.881 0.918 4.604 4.733 |
| VASP | supercell | r2scan+rvv10 | 330 eV | 56 | one point | −632.98834 | 0.602 0.639 4.779 4.883 |
| VASP | neutral supercell distorted for a carrier | pbesol | 300 eV | 56 | one point | −218.11638 | 0.893 1.523 4.641 4.758 |
| VASP | neutral supercell distorted for a carrier | pbesol | 300 eV | 56 | one point | −217.30133 | 1.134 2.258 4.509 4.624 |
| VASP | neutral supercell distorted for a carrier | pbesol | 300 eV | 56 | one point | −217.59508 | 1.036 2.030 4.567 4.662 |
| VASP | neutral supercell distorted for a carrier | pbesol | 300 eV | 56 | one point | −217.04408 | 1.535 2.550 4.552 4.651 |
| VASP | neutral supercell distorted for a carrier | pbesol | 300 eV | 56 | one point | −216.82129 | 1.680 2.778 4.454 4.606 |
| VASP | neutral supercell distorted for a carrier | pbesol | 300 eV | 56 | one point | −218.17075 | 0.834 1.461 4.510 4.603 |
| VASP | neutral supercell distorted for a carrier | r2scan+rvv10 | 330 eV | 56 | one point | −632.56140 | 0.610 1.330 4.789 4.906 |
| VASP | neutral supercell distorted for a carrier | r2scan+rvv10 | 330 eV | 56 | one point | −631.29997 | 1.466 2.522 4.596 4.732 |
| VASP | supercell | pbesol | 300 eV | 56 | one point | −218.49567 | 0.889 0.920 4.611 4.734 |
| VASP | supercell | pbesol | 300 eV | 56 | one point | −218.49531 | 0.882 0.918 4.609 4.736 |
| VASP | neutral supercell distorted for a carrier | r2scan+rvv10 | 330 eV | 56 | one point | −631.99760 | 0.807 1.836 4.720 4.788 |
| VASP | supercell | pbesol | 300 eV | 56 | one point | −218.49517 | 0.879 0.917 4.605 4.726 |
